# The study of a defect in HSE06 for F1-1: SmMgScInF11

Its self-consistent runs, the preliminary ones and those for corrections included. Energies and band edges depend on the cutoff and k-points, and different programs and functionals share no zero. A gap that is reported also takes in k-points off these meshes
| Program | Functional | Cutoff (eV) | Cell | Å³/atom | k-points | Energy (eV) | Band edges on its mesh (eV) | Pressure (GPa) | Largest force (eV/Å) |
| --- | --- | --- | --- | --- | --- | --- | --- | --- | --- |
| VASP | r2scan (4f in the core) | 600 | Sm4Mg4Sc4In4F44 | 12.884 | 6 | −646.81914 |  | 0.994 | 0.0237 |
| VASP | r2scan (4f in the core) | 600 | Sm4Mg4Sc4In4F44 | 12.884 | 21 | −646.82124 |  | 1.006 | 0.0239 |
| VASP | r2scan (4f in the core) | 600 | Sm4Mg4Sc4In4F44 | 12.884 | 21 | −646.82125 |  | 1.020 | 0.0271 |
| Our DFT code | hse06 (4f in the core) | 500 | Sm4Mg4Sc4In4F44 | 12.884 | 4 | −90070.62493 | 1.6032 9.6421 |  |  |
| VASP | r2scan (4f in the core) | 600 | Sm4Mg4Sc4In4F44 | 12.884 | 12 | −646.82093 |  | 1.006 | 0.0237 |
| VASP | r2scan (4f in the core) | 420 | Sm4Mg4Sc4In4F44 | 12.884 | 12 | −636.63069 |  | −4.392 | 0.1586 |
| VASP | r2scan+rvv10 (4f in the core) | 420 | Sm4Mg4Sc4In4F44 | 12.884 | 12 | −621.59685 |  | −5.460 | 0.1654 |
| VASP | hse06 (4f in the core) | 420 | Sm4Mg4Sc4In4F44 | 12.884 | 2 | −432.47372 |  |  |  |
| Our DFT code | hse06 (4f in the core) | 500 | Sm4Mg4Sc4In4F44 | 12.884 | 2 | −90070.61287 | 1.5973 9.6434 |  |  |
| Our DFT code | pbesol (4f in the core) | 500 | Sm4Mg4Sc4In4F44 | 12.884 | 6 | −101824.52660 | 3.0819 8.5387 | 0.754 | 0.2212 |
| Our DFT code | pbesol (4f in the core) | 500 | Sm4Mg4Sc4In4F44 | 12.884 | 21 | −101824.52665 | 3.0822 8.5387 | 0.754 | 0.2212 |
| Our DFT code | pbesol (4f in the core) | 500 | Sm4Mg4Sc4In4F44 | 12.884 | 21 | −101824.52665 | 3.0822 8.5387 |  |  |
| Our DFT code | pbesol (4f in the core) | 500 | Sm4Mg4Sc4In4F44 | 12.884 | 8 | −101824.52660 | 3.0819 8.5387 |  |  |

Its other runs
| Program | Run | Functional | Cutoff or basis | Atoms | k-mesh | Charge | Energy (eV) | Levels round the gap (eV) |
| --- | --- | --- | --- | --- | --- | --- | --- | --- |
| VASP | supercell | pbesol | 300 eV | 120 | one point |  | −723.84132 | −1.183 −1.169 4.244 4.761 |
| VASP | supercell | pbesol | 300 eV | 120 | one point |  | −715.16052 | −1.131 −1.123 3.830 4.467 |
| VASP | supercell | pbesol | 300 eV | 120 | one point | +2 | −712.66303 | −1.333 −1.317 −1.311 3.832 |
| VASP | supercell | pbesol | 300 eV | 120 | one point | +2 | −712.66251 | −1.335 −1.318 −1.312 3.829 |
| VASP | supercell | pbesol | 300 eV | 120 | one point | -2 | −708.19060 | −0.792 3.180 4.285 4.727 |
| VASP | supercell | pbesol | 300 eV | 120 | one point | -2 | −708.19294 | −0.802 3.194 4.283 4.721 |
| VASP | supercell | pbesol | 300 eV | 120 | one point | -2 | −708.20061 | −0.808 3.181 4.278 4.721 |
| VASP | supercell | pbesol | 300 eV | 120 | one point | -2 | −708.18923 | −0.752 3.216 4.293 4.738 |
| VASP | supercell | pbesol | 300 eV | 120 | one point | -2 | −708.19048 | −0.809 3.186 4.277 4.721 |
| VASP | supercell | pbesol | 300 eV | 120 | one point | -1 | −711.59486 | −1.107 3.223 4.305 4.733; −1.147 −1.081 3.615 4.368 |
| VASP | supercell | pbesol | 300 eV | 120 | one point | -1 | −711.59181 | −1.107 3.219 4.308 4.738; −1.136 −1.079 3.614 4.370 |
| VASP | supercell | pbesol | 300 eV | 120 | one point | -1 | −711.59348 | −1.111 3.218 4.304 4.736; −1.149 −1.084 3.607 4.365 |
| VASP | supercell | pbesol | 300 eV | 120 | one point | +1 | −713.96793 | −1.299 −1.296 3.815 4.433; −1.263 −1.247 −1.234 3.820 |
| VASP | supercell | pbesol | 300 eV | 120 | one point | +1 | −713.96891 | −1.296 −1.294 3.819 4.437; −1.260 −1.244 −1.231 3.825 |
| VASP | supercell | r2scan+rvv10 | 420 eV | 120 | one point |  | −1243.21959 | −1.625 −1.614 4.874 5.390 |
| VASP | supercell | r2scan+rvv10 | 420 eV | 120 | one point |  | −1229.12403 | −1.546 −1.524 4.479 5.113 |
| VASP | supercell | r2scan+rvv10 | 420 eV | 120 | one point | -2 | −1221.49073 | −1.202 3.272 4.942 5.354 |
| VASP | supercell | r2scan+rvv10 | 420 eV | 120 | one point | -1 | −1225.17108 | −1.548 3.348 4.949 5.404; −1.568 −1.517 4.198 5.033 |

Further known sources of error: the PAW files or their frozen cores.
